# A search for the first reaction for F1-1: K6Rb6Tl6Hg7Au7F32

Its self-consistent runs, the preliminary ones and those for corrections included. Energies and band edges depend on the program, functional, cutoff and k-points
| Program | Functional | Cutoff (eV) | Cell | Å³/atom | k-points | Energy (eV) | Pressure (GPa) | Largest force (eV/Å) |
| --- | --- | --- | --- | --- | --- | --- | --- | --- |
| VASP | r2scan+rvv10 (spin) | 500 | Hg10Au12 | 20.494 | 6 | −1080.06531 |  | 0.0556 |
| VASP | r2scan+rvv10 | 600 | Hg10Au12 | 19.959 | 6 | −1080.37821 | 0.065 | 0.0091 |
| VASP | r2scan+rvv10 (spin) | 500 | Hg10Au12 | 19.959 | 15 | −1080.23804 |  | 0.0231 |
| VASP | r2scan+rvv10 | 500 | Hg10Au12 | 19.959 | 15 | −1080.23803 |  | 0.0203 |
| VASP | r2scan+rvv10 | 600 | Hg10Au12 | 19.959 | 21 | −1080.43556 | 0.022 | 0.0269 |
| VASP | r2scan+rvv10 (spin) | 500 | Hg2F2 | 18.699 | 12 | −108.46043 |  | 0.0770 |
| VASP | r2scan+rvv10 | 600 | Hg2F2 | 17.848 | 9 | −108.48273 | −0.116 | 0.0014 |
| VASP | r2scan+rvv10 | 600 | Hg2F2 | 17.848 | 34 | −108.48373 | 0.029 | 0.0025 |
| VASP | r2scan+rvv10 (spin) | 500 | Tl4F4 | 21.584 | 12 | −236.75973 |  | 0.0408 |
| VASP | r2scan+rvv10 | 600 | Tl4F4 | 20.552 | 10 | −236.77551 | −0.010 | 0.0044 |
| VASP | r2scan+rvv10 | 600 | Tl4F4 | 20.552 | 30 | −236.77499 | −0.029 | 0.0035 |
| VASP | r2scan+rvv10 (spin) | 500 | K8Tl4F20 | 15.714 | 6 | −416.19627 |  | 0.0569 |
| VASP | r2scan+rvv10 | 600 | K8Tl4F20 | 15.334 | 5 | −416.13934 | 0.049 | 0.0068 |
| VASP | r2scan+rvv10 | 600 | K8Tl4F20 | 15.334 | 16 | −416.14066 | 0.013 | 0.0072 |
| VASP | r2scan+rvv10 (spin) | 500 | K2Rb4Tl2F12 | 19.574 | 8 | −272.55321 |  | 0.0869 |
| VASP | r2scan+rvv10 | 600 | K2Rb4Tl2F12 | 19.142 | 5 | −272.49736 | −0.005 | 0.0040 |
| VASP | r2scan+rvv10 | 600 | K2Rb4Tl2F12 | 19.142 | 22 | −272.49731 | 0.004 | 0.0039 |
| VASP | r2scan+rvv10 (spin) | 500 | Ga1As1 | 22.824 | 10 | −26.09671 |  | 0.0000 |
| VASP | r2scan+rvv10 | 600 | Ga1As1 | 22.539 | 10 | −26.10162 | 0.023 | 0.0000 |
| VASP | r2scan+rvv10 | 600 | Ga1As1 | 22.539 | 22 | −26.15671 | −0.067 | 0.0000 |
| VASP | r2scan+rvv10 (spin) | 500 | Ga2As2 | 22.819 | 10 | −52.19203 |  | 0.0475 |
| VASP | r2scan+rvv10 | 600 | Ga2As2 | 22.532 | 10 | −52.20165 | −0.036 | 0.0053 |
| VASP | r2scan+rvv10 | 600 | Ga2As2 | 22.532 | 30 | −52.26411 | −0.039 | 0.0019 |
| VASP | r2scan+rvv10 (spin) | 500 | Ga8As8 | 21.123 | 4 | −206.73800 |  | 0.0696 |
| VASP | r2scan+rvv10 | 600 | Ga8As8 | 20.808 | 4 | −206.79068 | −0.033 | 0.0114 |
| VASP | r2scan+rvv10 | 600 | Ga8As8 | 20.808 | 15 | −206.88322 | −0.050 | 0.0316 |
| VASP | r2scan+rvv10 (spin) | 500 | As4Au2 | 22.017 | 14 | −156.23556 |  | 0.1515 |
| VASP | r2scan+rvv10 | 600 | As4Au2 | 21.279 | 21 | −156.19670 | 0.028 | 0.0110 |
| VASP | r2scan+rvv10 (spin) | 500 | As4Au2 | 21.279 | 56 | −156.22583 |  | 0.1254 |
| VASP | r2scan+rvv10 | 500 | As4Au2 | 21.279 | 56 | −156.22583 |  | 0.1250 |
| VASP | r2scan+rvv10 | 600 | As4Au2 | 21.279 | 106 | −156.22943 | 0.039 | 0.1266 |
| VASP | r2scan+rvv10 | 600 | As4Au2 | 21.348 | 106 | −156.24488 | −0.015 | 0.0014 |
| VASP | r2scan+rvv10 (spin) | 500 | K4As2F10 | 15.662 | 8 | −133.04757 |  | 0.0280 |
| VASP | r2scan+rvv10 | 600 | K4As2F10 | 15.105 | 8 | −133.05241 | 0.059 | 0.0191 |
| VASP | r2scan+rvv10 | 600 | K4As2F10 | 15.105 | 24 | −133.05277 | 0.046 | 0.0202 |
| VASP | r2scan+rvv10 (spin) | 500 | Rb4As2F10 | 17.616 | 8 | −163.79222 |  | 0.0452 |
| VASP | r2scan+rvv10 | 600 | Rb4As2F10 | 16.980 | 8 | −163.79371 | 0.048 | 0.0377 |
| VASP | r2scan+rvv10 | 600 | Rb4As2F10 | 16.980 | 24 | −163.79366 | 0.037 | 0.0394 |
| VASP | r2scan+rvv10 (spin) | 500 | K5Rb10Ga5F30 | 16.962 | 4 | −493.78940 |  | 0.1007 |
| VASP | r2scan+rvv10 | 600 | K5Rb10Ga5F30 | 16.277 | 3 | −493.92354 | −0.039 | 0.0255 |
| VASP | r2scan+rvv10 | 600 | K5Rb10Ga5F30 | 16.277 | 9 | −493.92359 | −0.046 | 0.0239 |
| VASP | r2scan+rvv10 (spin) | 500 | K5Tl10Ga5F30 | 16.958 | 4 | −837.12855 |  | 0.1628 |
| VASP | r2scan+rvv10 | 600 | K5Tl10Ga5F30 | 16.203 | 3 | −837.37199 | 0.023 | 0.0180 |
| VASP | r2scan+rvv10 | 600 | K5Tl10Ga5F30 | 16.203 | 9 | −837.37076 | 0.015 | 0.0173 |
| VASP | r2scan+rvv10 (spin) | 500 | As6Au4 | 22.583 | 9 | −283.72663 |  | 0.1375 |
| VASP | r2scan+rvv10 | 600 | As6Au4 | 22.092 | 9 | −283.78084 | 0.031 | 0.0070 |
| VASP | r2scan+rvv10 | 600 | As6Au4 | 22.092 | 48 | −283.81597 | −0.054 | 0.0572 |
| VASP | r2scan+rvv10 (spin) | 500 | As6Au4 | 22.092 | 40 | −283.79273 |  | 0.0638 |
| VASP | r2scan+rvv10 | 500 | As6Au4 | 22.092 | 40 | −283.79274 |  | 0.0662 |
| VASP | r2scan+rvv10 | 600 | As6Au4 | 22.092 | 77 | −283.81837 | −0.059 | 0.0569 |
| VASP | r2scan+rvv10 (spin) | 500 | Au2Hg2 | 22.908 | 15 | −196.19535 |  | 0.0000 |
| VASP | r2scan+rvv10 | 600 | Au2Hg2 | 22.469 | 15 | −196.24441 | −0.101 | 0.0000 |
| VASP | r2scan+rvv10 (spin) | 500 | Au2Hg2 | 22.469 | 40 | −196.22598 |  | 0.0000 |
| VASP | r2scan+rvv10 | 500 | Au2Hg2 | 22.469 | 40 | −196.22599 |  | 0.0000 |
| VASP | r2scan+rvv10 | 600 | Au2Hg2 | 22.469 | 114 | −196.24522 | 0.081 | 0.0000 |
| VASP | r2scan+rvv10 (spin) | 500 | Au2Hg4 | 22.489 | 9 | −293.51921 |  | 0.0915 |
| VASP | r2scan+rvv10 | 600 | Au2Hg4 | 21.820 | 13 | −293.68869 | 0.003 | 0.0002 |
| VASP | r2scan+rvv10 (spin) | 500 | Au2Hg4 | 21.820 | 27 | −293.60705 |  | 0.0710 |
| VASP | r2scan+rvv10 | 500 | Au2Hg4 | 21.820 | 27 | −293.60705 |  | 0.0667 |
| VASP | r2scan+rvv10 | 600 | Au2Hg4 | 21.820 | 42 | −293.57609 | 0.166 | 0.0367 |
| VASP | r2scan+rvv10 (spin) | 500 | Ga2Tl6F12 | 17.694 | 6 | −418.75085 |  | 0.0577 |
| VASP | r2scan+rvv10 | 600 | Ga2Tl6F12 | 17.199 | 6 | −418.83131 | −0.052 | 0.0041 |
| VASP | r2scan+rvv10 | 600 | Ga2Tl6F12 | 17.199 | 21 | −418.83055 | −0.109 | 0.0048 |
